# A pull to the peak of the stress for S3071: SiMo3H22

Its self-consistent runs, the preliminary ones and those for corrections included. Energies and band edges depend on the cutoff and k-points, and different programs and functionals share no zero. A gap that is reported also takes in k-points off these meshes
| Program | Functional | Cutoff (eV) | Cell | Å³/atom | k-points | Energy (eV) | Band edges on its mesh (eV) | Pressure (GPa) | Largest force (eV/Å) |
| --- | --- | --- | --- | --- | --- | --- | --- | --- | --- |
| Our DFT code | r2scan+rvv10 | 500 | Mo3Si1H22 | 8.153 | 50 | −15884.26722 | 4.5964 4.9375 | 0.000 | 0.0004 |
| Our DFT code | r2scan+rvv10 | 500 | Mo3Si1H22 | 8.153 | 50 | −15884.26722 | 4.5964 4.9376 | 0.000 | 0.0005 |
| Our DFT code | r2scan+rvv10 | 500 | Mo3Si1H22 | 8.153 | 100 | −15884.26631 | 4.5958 4.9313 | 0.001 | 0.0050 |
| Our DFT code | r2scan+rvv10 | 500 | Mo3Si1H22 | 8.153 | 85 | −15884.26704 | 4.5967 4.9306 | 0.000 | 0.0025 |
| Our DFT code | r2scan+rvv10 | 500 | Mo3Si1H22 | 8.189 | 74 | −15884.26425 | 4.5772 4.9134 | 0.072 | 0.0020 |
| Our DFT code | r2scan+rvv10 | 500 | Mo3Si1H22 | 8.271 | 74 | −15884.26277 | 4.4386 4.7913 | −0.333 | 0.0009 |
| Our DFT code | r2scan+rvv10 | 500 | Mo3Si1H22 | 8.271 | 74 | −15884.26401 | 4.4646 4.8085 | −0.181 | 0.0018 |
| Our DFT code | r2scan+rvv10 | 500 | Mo3Si1H22 | 8.188 | 74 | −15884.25467 | 4.6382 4.9538 | 0.419 | 0.0012 |
| Our DFT code | r2scan+rvv10 | 500 | Mo3Si1H22 | 8.188 | 74 | −15884.26378 | 4.5782 4.9100 | 0.081 | 0.0005 |
| Our DFT code | r2scan+rvv10 | 500 | Mo3Si1H22 | 8.188 | 74 | −15884.26361 | 4.5782 4.9108 | 0.077 | 0.0011 |
| Our DFT code | r2scan+rvv10 | 500 | Mo3Si1H22 | 8.175 | 74 | −15884.26516 | 4.5671 4.9112 | −0.053 | 0.0002 |
| Our DFT code | r2scan+rvv10 | 500 | Mo3Si1H22 | 8.235 | 74 | −15884.25246 | 4.4869 4.8664 | −0.155 | 0.0011 |
| Our DFT code | r2scan+rvv10 | 500 | Mo3Si1H22 | 8.229 | 74 | −15884.25297 | 4.4898 4.8675 | −0.155 | 0.0010 |
| Our DFT code | r2scan+rvv10 | 500 | Mo3Si1H22 | 8.213 | 74 | −15884.25302 | 4.5049 4.8832 | −0.141 | 0.0002 |
| Our DFT code | r2scan+rvv10 | 500 | Mo3Si1H22 | 8.196 | 74 | −15884.26221 | 4.5390 4.8941 | −0.094 | 0.0014 |
| Our DFT code | r2scan+rvv10 | 500 | Mo3Si1H22 | 8.196 | 74 | −15884.26225 | 4.5389 4.8935 | −0.095 | 0.0019 |
| Our DFT code | r2scan+rvv10 | 500 | Mo3Si1H22 | 8.215 | 74 | −15884.25804 | 4.5119 4.8782 | −0.129 | 0.0014 |
| Our DFT code | r2scan+rvv10 | 500 | Mo3Si1H22 | 8.205 | 74 | −15884.25807 | 4.5213 4.8874 | −0.120 | 0.0004 |
| Our DFT code | r2scan+rvv10 | 500 | Mo3Si1H22 | 8.213 | 74 | −15884.25300 | 4.5053 4.8841 | −0.142 | 0.0005 |
| Our DFT code | r2scan+rvv10 | 500 | Mo3Si1H22 | 8.213 | 74 | −15884.25302 | 4.5051 4.8835 | −0.142 | 0.0010 |
| Our DFT code | r2scan+rvv10 | 500 | Mo3Si1H22 | 8.219 | 74 | −15884.24743 | 4.4907 4.8788 | −0.160 | 0.0012 |
| Our DFT code | r2scan+rvv10 | 500 | Mo3Si1H22 | 8.212 | 74 | −15884.24753 | 4.4975 4.8856 | −0.150 | 0.0013 |
| Our DFT code | r2scan+rvv10 | 500 | Mo3Si1H22 | 8.206 | 74 | −15884.24754 | 4.5024 4.8905 | −0.145 | 0.0010 |
| Our DFT code | r2scan+rvv10 | 500 | Mo3Si1H22 | 8.197 | 74 | −15884.24222 | 4.5025 4.9001 | −0.153 | 0.0007 |
| Our DFT code | r2scan+rvv10 | 500 | Mo3Si1H22 | 8.179 | 74 | −15884.24273 | 4.5185 4.9160 | −0.138 | 0.0021 |
| Our DFT code | r2scan+rvv10 | 500 | Mo3Si1H22 | 8.110 | 74 | −15884.24578 | 4.5853 4.9806 | −0.088 | 0.0015 |
| Our DFT code | r2scan+rvv10 | 500 | Mo3Si1H22 | 8.029 | 74 | −15884.24815 | 4.6691 5.0558 | −0.064 | 0.0009 |
| Our DFT code | r2scan+rvv10 | 500 | Mo3Si1H22 | 8.101 | 74 | −15884.24974 | 4.6029 4.9843 | −0.102 | 0.0014 |
| Our DFT code | r2scan+rvv10 | 500 | Mo3Si1H22 | 8.131 | 74 | −15884.24948 | 4.5725 4.9573 | −0.095 | 0.0019 |
| Our DFT code | r2scan+rvv10 | 500 | Mo3Si1H22 | 8.111 | 74 | −15884.24974 | 4.5924 4.9761 | −0.091 | 0.0007 |
| Our DFT code | r2scan+rvv10 | 500 | Mo3Si1H22 | 8.210 | 74 | −15884.25031 | 4.5035 4.8867 | −0.144 | 0.0023 |
| Our DFT code | r2scan+rvv10 | 500 | Mo3Si1H22 | 8.213 | 74 | −15884.25030 | 4.5011 4.8843 | −0.147 | 0.0005 |
| Our DFT code | r2scan+rvv10 | 500 | Mo3Si1H22 | 8.202 | 74 | −15884.24485 | 4.5022 4.8949 | −0.149 | 0.0005 |
| Our DFT code | r2scan+rvv10 | 500 | Mo3Si1H22 | 8.195 | 74 | −15884.24493 | 4.5077 4.9007 | −0.142 | 0.0015 |
| Our DFT code | r2scan+rvv10 | 500 | Mo3Si1H22 | 8.189 | 74 | −15884.24498 | 4.5142 4.9069 | −0.132 | 0.0011 |
| Our DFT code | r2scan+rvv10 | 500 | Mo3Si1H22 | 8.185 | 74 | −15884.24503 | 4.5181 4.9107 | −0.127 | 0.0011 |
| Our DFT code | r2scan+rvv10 | 500 | Mo3Si1H22 | 8.177 | 74 | −15884.24511 | 4.5256 4.9181 | −0.115 | 0.0012 |
| Our DFT code | r2scan+rvv10 | 500 | Mo3Si1H22 | 8.116 | 74 | −15884.24743 | 4.5824 4.9742 | −0.068 | 0.0019 |
| Our DFT code | r2scan+rvv10 | 500 | Mo3Si1H22 | 8.045 | 74 | −15884.25051 | 4.6555 5.0402 | −0.060 | 0.0010 |
| Our DFT code | r2scan+rvv10 | 500 | Mo3Si1H22 | 8.073 | 74 | −15884.25087 | 4.6362 5.0133 | −0.065 | 0.0004 |
| Our DFT code | r2scan+rvv10 | 500 | Mo3Si1H22 | 8.109 | 74 | −15884.25104 | 4.5976 4.9792 | −0.066 | 0.0008 |
| Our DFT code | r2scan+rvv10 | 500 | Mo3Si1H22 | 8.081 | 74 | −15884.25116 | 4.6256 5.0078 | −0.057 | 0.0017 |
| Our DFT code | r2scan+rvv10 | 500 | Mo3Si1H22 | 8.084 | 74 | −15884.25119 | 4.6225 5.0045 | −0.057 | 0.0017 |
